# More states and competing phases in DFT: CeV3SbF20

DFT here is VASP in r²SCAN+rVV10.

V2F7, as DFT relaxed it:
C2/m; a 9.540, b 10.786, c 6.205, α 90.0, β 130.4, γ 90.0
V 2b 0.500 0.000 0.000
V 2c 0.000 0.000 0.500
V 4f 0.750 0.750 0.500
F 8j 0.248 0.219 0.224
F 8j 0.436 0.873 0.727
F 8j 0.564 0.375 0.358
F 4i 0.253 0.000 0.858
V has 6 F at 1.74–1.95 Å.

The relaxation of V2F7 on the coarser k-mesh, printed by the script:
step   energy/eV  volume/Å³  force/(eV/Å)  pressure/GPa  cycles
   1  -160.09873    250.437         0.357        -1.834      30
   2  -160.11333    245.439        0.3491         -1.45      12
   3  -160.13623    239.891        0.0406         0.199      19
   4  -160.13734    243.452        0.0429        -0.012      15
   5  -160.13817    243.078        0.0115         0.006      11

VASP's OSZICAR for V2F7, on the final 5×4×4 k-mesh:
       N       E                     dE             d eps       ncg     rms          rms(c)
DAV:   1     0.427668132672E+04    0.42767E+04   -0.72334E+04 11672   0.204E+03
DAV:   2     0.773740674498E+03   -0.35029E+04   -0.33586E+04 15456   0.122E+03
DAV:   3    -0.915641971939E+02   -0.86530E+03   -0.81049E+03 20516   0.658E+02
DAV:   4    -0.238236742358E+03   -0.14667E+03   -0.14181E+03 20896   0.325E+02
DAV:   5    -0.253254157874E+03   -0.15017E+02   -0.14587E+02 21016   0.960E+01
DAV:   6    -0.255115176922E+03   -0.18610E+01   -0.17753E+01 20888   0.374E+01    0.372E+01
DAV:   7    -0.165924991260E+03    0.89190E+02   -0.67451E+01 19376   0.829E+01    0.259E+01
DAV:   8    -0.162409007871E+03    0.35160E+01   -0.35884E+01 20440   0.470E+01    0.310E+01
DAV:   9    -0.159818831495E+03    0.25902E+01   -0.12532E+01 20736   0.442E+01    0.217E+01
DAV:  10    -0.159322561759E+03    0.49627E+00   -0.50832E+00 20088   0.262E+01    0.148E+01
DAV:  11    -0.159550263917E+03   -0.22770E+00   -0.69924E-01 20584   0.729E+00    0.136E+01
DAV:  12    -0.159927523159E+03   -0.37726E+00   -0.13868E+00 20144   0.881E+00    0.120E+01
DAV:  13    -0.160058770701E+03   -0.13125E+00   -0.28264E+00 19504   0.191E+01    0.650E+00
DAV:  14    -0.160071043139E+03   -0.12272E-01   -0.34099E-01 20904   0.724E+00    0.418E+00
DAV:  15    -0.160105750478E+03   -0.34707E-01   -0.22538E-01 20640   0.816E+00    0.199E+00
DAV:  16    -0.160124394000E+03   -0.18644E-01   -0.83825E-02 20888   0.379E+00    0.113E+00
DAV:  17    -0.160133338704E+03   -0.89447E-02   -0.14481E-02 20392   0.167E+00    0.668E-01
DAV:  18    -0.160136712736E+03   -0.33740E-02   -0.64523E-03 20488   0.946E-01    0.291E-01
DAV:  19    -0.160137512099E+03   -0.79936E-03   -0.12380E-03 20584   0.503E-01    0.144E-01
DAV:  20    -0.160137690294E+03   -0.17819E-03   -0.51923E-04 20720   0.223E-01    0.105E-01
DAV:  21    -0.160137765571E+03   -0.75278E-04   -0.21455E-04 18960   0.174E-01    0.893E-02
DAV:  22    -0.160137822219E+03   -0.56648E-04   -0.13339E-04 12616   0.955E-02    0.809E-02
DAV:  23    -0.160137966951E+03   -0.14473E-03   -0.44595E-04 18576   0.220E-01    0.703E-02
DAV:  24    -0.160138059740E+03   -0.92790E-04   -0.40277E-04 16248   0.174E-01    0.508E-02
DAV:  25    -0.160138128836E+03   -0.69096E-04   -0.49181E-04 19720   0.192E-01    0.349E-02
DAV:  26    -0.160138112397E+03    0.16439E-04   -0.50363E-04 16760   0.150E-01    0.257E-02
DAV:  27    -0.160138186098E+03   -0.73701E-04   -0.29725E-04 16000   0.115E-01    0.203E-02
DAV:  28    -0.160138193299E+03   -0.72016E-05   -0.95625E-05 12872   0.730E-02    0.160E-02
DAV:  29    -0.160138205927E+03   -0.12627E-04   -0.17800E-04 13832   0.104E-01    0.132E-02
DAV:  30    -0.160138202927E+03    0.29999E-05   -0.16930E-04 16496   0.848E-02    0.109E-02
DAV:  31    -0.160138184337E+03    0.18590E-04   -0.14614E-05  9304   0.492E-02    0.470E-03
DAV:  32    -0.160138183596E+03    0.74017E-06   -0.11187E-05  7816   0.368E-02
   1 F= -.16013818E+03 E0= -.16013818E+03  d E =-.187418E-27  mag=     6.0000

VSbF10, as DFT relaxed it:
P-1; a 5.464, b 7.074, c 9.276, α 87.3, β 74.6, γ 83.4
V 2i 0.354 0.611 0.764
Sb 2i 0.946 0.242 0.690
F 2i 0.052 0.710 0.833
F 2i 0.511 0.745 0.846
F 2i 0.139 0.680 0.111
F 2i 0.963 0.786 0.518
F 2i 0.803 0.946 0.280
F 2i 0.315 0.915 0.275
F 2i 0.297 0.539 0.341
F 2i 0.803 0.569 0.349
F 2i 0.651 0.586 0.119
F 2i 0.578 0.287 0.410
V has 6 F at 1.68–2.09 Å; Sb has 6 F at 1.86–1.98 Å.

The relaxation of VSbF10 on the coarser k-mesh, printed by the script:
step   energy/eV  volume/Å³  force/(eV/Å)  pressure/GPa  cycles
   1  -202.71521    396.933        0.5628        -1.785      10
   2  -202.77465    389.045        0.5478        -1.715      16
   3  -202.87158    375.291        0.5049        -1.465      14
   4  -202.95597    363.618           0.4        -1.098      14
   5   -203.0199     352.79        0.2825        -0.656      13
   6  -203.05461    343.615        0.0985        -0.039      13
   7  -203.05496    343.831        0.0685        -0.054      13
   8  -203.06073    344.915        0.0537        -0.061      13
   9  -203.06225     345.55        0.0528         -0.09      13
  10  -203.06556    345.319        0.0401        -0.166      12
  11  -203.05333    339.358        0.2128         0.045      13
  12  -203.07258    344.546        0.0897        -0.106      15
  13  -203.07246    345.516        0.2514        -0.688      13
  14  -203.08086    344.888        0.0688        -0.139      12
  15  -203.08046    345.423        0.2521        -0.714      13
  16   -203.0881    345.113        0.0763        -0.194      12
  17  -203.08549    345.225        0.2311        -0.731      13
  18  -203.09343    344.633        0.0458        -0.106      12
  19  -203.08989    344.015        0.2094        -0.638      12
  20  -203.09717    344.284        0.0582        -0.079      12
  21  -203.09175    342.962        0.2106        -0.606      14
  22  -203.09976    343.745        0.0465        -0.107      12
  23  -203.09874    343.284        0.1882        -0.359      13
  24  -203.10171    343.637        0.0838        -0.236      12
  25  -203.10385    343.371        0.0411        -0.087      13

VASP's OSZICAR for VSbF10, on the final 5×4×3 k-mesh:
       N       E                     dE             d eps       ncg     rms          rms(c)
DAV:   1    -0.205057419003E+03   -0.20506E+03   -0.45037E+00 14788   0.541E+01    0.986E+00
DAV:   2    -0.204751331180E+03    0.30609E+00   -0.50157E+00 14412   0.543E+01    0.119E+01
DAV:   3    -0.203132615613E+03    0.16187E+01   -0.12494E+00 14292   0.351E+01    0.167E+00
DAV:   4    -0.203101655541E+03    0.30960E-01   -0.23070E-01 15572   0.617E+00    0.701E-01
DAV:   5    -0.203104166166E+03   -0.25106E-02   -0.26374E-02 15604   0.195E+00    0.530E-01
DAV:   6    -0.203104929494E+03   -0.76333E-03   -0.34877E-03 15588   0.975E-01    0.227E-01
DAV:   7    -0.203104881271E+03    0.48222E-04   -0.10841E-03 15348   0.690E-01    0.124E-01
DAV:   8    -0.203104807220E+03    0.74051E-04   -0.18545E-04 14092   0.253E-01    0.301E-02
DAV:   9    -0.203104809191E+03   -0.19706E-05   -0.24065E-05  8172   0.109E-01
   1 F= -.20310481E+03 E0= -.20310481E+03  d E =-.431569E-21
